# A pull to the peak of the stress for F1-1: K2Ti3Al4SN8

Its self-consistent runs, the preliminary ones and those for corrections included. Energies and band edges depend on the cutoff and k-points, and different programs and functionals share no zero
| Program | Functional | Cutoff (eV) | Cell | Å³/atom | k-points | Energy (eV) | Pressure (GPa) | Largest force (eV/Å) |
| --- | --- | --- | --- | --- | --- | --- | --- | --- |
| Our DFT code | r2scan+rvv10 | 500 | K4Al8Ti6N16S2 | 13.773 | 32 | −33526.10749 | 0.002 | 0.0040 |
| Our DFT code | r2scan+rvv10 | 500 | K4Al8Ti6N16S2 | 13.773 | 73 | −33526.10526 | 0.003 | 0.0133 |
| Our DFT code | r2scan+rvv10 | 500 | K4Al8Ti6N16S2 | 13.833 | 48 | −33526.07996 | 0.041 | 0.0012 |
| Our DFT code | r2scan+rvv10 | 500 | K4Al8Ti6N16S2 | 13.987 | 48 | −33526.06140 | −1.349 | 0.0008 |
| Our DFT code | r2scan+rvv10 | 500 | K4Al8Ti6N16S2 | 13.956 | 48 | −33526.06082 | −1.120 | 0.0019 |
| Our DFT code | r2scan+rvv10 | 500 | K4Al8Ti6N16S2 | 13.832 | 48 | −33526.07490 | 0.027 | 0.0012 |
| Our DFT code | r2scan+rvv10 | 500 | K4Al8Ti6N16S2 | 13.889 | 48 | −33526.08448 | −0.486 | 0.0020 |
| Our DFT code | r2scan+rvv10 | 500 | K4Al8Ti6N16S2 | 13.888 | 48 | −33526.08448 | −0.476 | 0.0019 |
| Our DFT code | r2scan+rvv10 | 500 | K4Al8Ti6N16S2 | 14.232 | 48 | −33525.78497 | −1.440 | 0.0012 |
| Our DFT code | r2scan+rvv10 | 500 | K4Al8Ti6N16S2 | 14.245 | 48 | −33525.78529 | −1.553 | 0.0007 |
| Our DFT code | r2scan+rvv10 | 500 | K4Al8Ti6N16S2 | 14.717 | 48 | −33525.28878 | 0.085 | 0.0047 |
| Our DFT code | r2scan+rvv10 | 500 | K4Al8Ti6N16S2 | 14.800 | 48 | −33525.30063 | −0.519 | 0.0080 |
| Our DFT code | r2scan+rvv10 | 500 | K4Al8Ti6N16S2 | 14.804 | 48 | −33525.30079 | −0.547 | 0.0085 |
| Our DFT code | r2scan+rvv10 | 500 | K4Al8Ti6N16S2 | 14.810 | 48 | −33525.30083 | −0.574 | 0.0025 |
| Our DFT code | r2scan+rvv10 | 500 | K4Al8Ti6N16S2 | 14.807 | 48 | −33525.30085 | −0.546 | 0.0035 |
| Our DFT code | r2scan+rvv10 | 500 | K4Al8Ti6N16S2 | 14.067 | 48 | −33525.97295 | −1.127 | 0.0014 |
| Our DFT code | r2scan+rvv10 | 500 | K4Al8Ti6N16S2 | 14.065 | 48 | −33525.97298 | −1.103 | 0.0003 |
| Our DFT code | r2scan+rvv10 | 500 | K4Al8Ti6N16S2 | 14.482 | 48 | −33525.47539 | −1.330 | 0.0069 |
| Our DFT code | r2scan+rvv10 | 500 | K4Al8Ti6N16S2 | 14.507 | 48 | −33525.47658 | −1.501 | 0.0033 |
| Our DFT code | r2scan+rvv10 | 500 | K4Al8Ti6N16S2 | 14.155 | 48 | −33525.88707 | −1.358 | 0.0051 |
| Our DFT code | r2scan+rvv10 | 500 | K4Al8Ti6N16S2 | 14.377 | 48 | −33525.63191 | −1.773 | 0.0084 |
| Our DFT code | r2scan+rvv10 | 500 | K4Al8Ti6N16S2 | 14.371 | 48 | −33525.63198 | −1.734 | 0.0060 |
